# Thermal expansion and heat capacity: Os5Pd3, polymorph S6

Os5Pd3 is treated as an alloy, with no charges.

Thermal expansion and heat capacity of polymorph S6, from harmonic phonons in the learned potential
| At 300 K | Value | Error bar | The bar covers |
| --- | --- | --- | --- |
| Volume expansion, first order (10⁻⁶/K) | 20.0 | ±1.0 | supercell, mesh and strain; the two theories |
| Volume expansion, quasi-harmonic over volume (10⁻⁶/K) | 21.0 | ±1.0 | the two theories; the fit's range |
| Grüneisen parameter, αBV/Cv | 2.15 | ±0.11 | supercell, mesh and strain; the two theories |
| Cp (J/(K mol of atoms)) | 23.99 | ±0.03 | supercell, mesh and strain; the expansion's bar |
| Vibrational entropy (J/(K mol of atoms)) | 33.09 | ±0.01 | supercell, mesh and strain |
| Static bulk modulus (GPa) | 296.8 | ±0.2 | supercell, mesh and strain |
| Bulk modulus, quasi-harmonic over volume (GPa) | 283.7 | ±1.0 | the fit's range |
| Cp (J/(g K)) | 0.151 | ±0.001 | supercell, mesh and strain; the expansion's bar |
| Debye temperature of the hot limit, from the mean square frequency (K) | 308 | not calculated | nothing |

Linear expansion of S6 at 300 K, to first order (10⁻⁶/K)
| Run | Along a | Along b | Along c | Least principal value | Middle | Greatest |
| --- | --- | --- | --- | --- | --- | --- |
| Main | 6.0 | 6.0 | 8.1 | 6.0 | 6.0 | 8.1 |
| Repeated with other settings | 6.0 | 6.0 | 8.1 | 6.0 | 6.0 | 8.1 |

Against temperature
| T (K) | Volume expansion, first order (10⁻⁶/K) | Volume expansion, quasi-harmonic over volume (10⁻⁶/K) | Cp, first order (J/(g K)) | Bulk modulus, quasi-harmonic over volume (GPa) |
| --- | --- | --- | --- | --- |
| 100 | 13.7 | 14.0 | 0.103 | 292.0 |
| 200 | 18.8 | 19.4 | 0.141 | 288.0 |
| 300 | 20.0 | 21.0 | 0.151 | 283.7 |
| 400 | 20.5 | 21.9 | 0.155 | 279.3 |
| 600 | 20.8 | 23.0 | 0.159 | 270.4 |
| 900 | 21.0 | 24.5 | 0.163 | 256.7 |

Sources of the error bar on the first-order volume expansion of S6, added in quadrature
| Source | Arithmetic | Change (10⁻⁶/K) |
| --- | --- | --- |
| supercell, mesh and strain | 20.01 − 20.03 | −0.02 |
| the two theories | 21.01 − 20.03 | 0.98 |

Limits and warnings
No bar covers anharmonicity beyond the quasi-harmonic level or the functional's error.
Values above room temperature assume that the phase survives. The electrons' heat capacity is left out.

Wall time and hardware
The relaxation and the phonons at rest, under strain and at each volume, with their tests, in the learned potential, for S6 (16 atoms in the cell): 150 s on one H100 and 20 CPU cores, both shared with up to five other calculations.
